# A swap for S1: TiRe6Si2O18

Its self-consistent runs, the preliminary ones and those for corrections included. Energies and band edges depend on the cutoff and k-points, and different programs and functionals share no zero. A gap that is reported also takes in k-points off these meshes
| Program | Functional | Cutoff (eV) | Cell | Å³/atom | k-points | Energy (eV) | Band edges on its mesh (eV) | Pressure (GPa) | Largest force (eV/Å) |
| --- | --- | --- | --- | --- | --- | --- | --- | --- | --- |
| Our DFT code | r2scan+rvv10 | 500 | Ti1Re6Si2O18 | 9.521 | 9 | −79287.93446 | 14.1903 14.6084 | −0.605 | 0.0498 |
| Our DFT code | r2scan+rvv10 | 500 | Ti1Re6Si2O18 | 9.506 | 18 | −79287.93442 | 14.3819 14.5700 | −0.002 | 0.0096 |
| Our DFT code | r2scan+rvv10 | 500 | Ti1Re6Si2O18 | 9.506 | 35 | −79287.93471 | 14.3817 14.5703 | −0.003 | 0.0083 |
| Our DFT code | r2scan+rvv10 | 500 | Ti1Re6Si2O18 | 9.506 | 25 | −79287.93476 | 14.3625 14.5845 | −0.003 | 0.0084 |
| Our DFT code | r2scan+rvv10 | 500 | Re24Ti4Si8O72 | 9.506 | 6 | −317148.93778 |  | 0.768 | 0.0096 |
| Our DFT code | r2scan+rvv10 (spin) | 500 | Re24Ti4Si8O72 | 9.506 | 6 | −317149.29775 |  | 1.121 | 1.6951 |
| Our DFT code | r2scan+rvv10 (spin) | 500 | Re24Ti4Si8O72 | 9.506 | 6 | −317149.69014 | 14.4424 14.5958 | 1.253 | 0.0150 |
| Our DFT code | r2scan+rvv10 | 500 | Ti1Re6Si2O18 | 9.506 | 9 | −79287.93438 | 14.2136 14.6310 | −0.004 | 0.0109 |
| Our DFT code | r2scan+rvv10 | 500 | Ti1Re6Si2O18 | 9.506 | 18 | −79287.93442 | 14.3819 14.5700 |  |  |
| Our DFT code | r2scan+rvv10 | 500 | Re24Ti4Si8O72 | 9.506 | 8 | −317149.53690 | 14.4753 14.6080 | 0.702 | 0.0209 |
| Our DFT code | r2scan+rvv10 (spin) | 500 | Re24Ti4Si8O72 | 9.506 | 8 | −317149.74019 | 14.4573 14.4748 | 0.936 | 0.8652 |
| Our DFT code | r2scan+rvv10 (spin) | 500 | Re24Ti4Si8O72 | 9.506 | 8 | −317149.93290 | 14.3006 14.4552 | 0.787 | 0.0176 |
| Our DFT code | r2scan+rvv10 | 500 | Si8Ti4Re24O72 | 9.506 | 4 | −317150.13674 | 14.2052 14.7288 | 0.205 | 0.0068 |
| Our DFT code | r2scan+rvv10 (spin) | 500 | Si8Ti4Re24O72 | 9.506 | 4 | −317150.13674 | 14.2052 14.7287 | 0.205 | 0.0069 |
| Our DFT code | r2scan+rvv10 | 500 | Si8Ti4Re24O72 | 9.506 | 9 | −317150.13728 | 14.3523 14.6518 | 0.206 | 0.0076 |
| Our DFT code | r2scan+rvv10 | 500 | Ti4Re24Si8O72 | 9.506 | 4 | −317151.73748 | 14.2147 14.6320 | −0.007 | 0.0087 |
